# Thermal conductivity of the lattice: Li4Fe2SnBr14, polymorph S271

The DFT runs are in VASP (r²SCAN+rVV10).

The nominal charges in Li4Fe2SnBr14 are Li +1, Fe +3, Sn +4 and Br -1.

Thermal conductivity of the lattice of polymorph S271, from three-phonon and isotope scattering in the learned potential (phono3py, relaxation times, with the terms between branches)
| T (K) | Mean over directions (W/(m K)) | Share from coherence between branches |
| --- | --- | --- |
| 100 | 1.25 | 8% |
| 200 | 0.684 | 24% |
| 300 | 0.528 | 36% |
| 600 | 0.389 | 57% |
| 900 | 0.349 | 68% |

At 300 K, in W/(m K)
| Mean | Error bar | Along a | Along b | Along c | Mean with 30 nm grains |
| --- | --- | --- | --- | --- | --- |
| 0.53 | ±0.09 | 0.661 | 0.293 | 0.537 | 0.428 |

Sources of the error bar of S271, added in quadrature
| Source | Arithmetic | Change (W/(m K)) |
| --- | --- | --- |
| Mesh, carried on to an endless one | (0.528 − 0.489)/(∛(324/108) − 1) | 0.088 |
| Range of the constants | 0.475 − 0.489 | −0.014 |
| The potential against DFT, in the particle part | 0.338 × (1.00²/1.02^3.5 − 1) | −0.023 |
| The potential against DFT, in the coherence | 0.190 × (1/√1.02 − 1) | −0.002 |

Diffusivity κ/C and effusivity √(κC) of S271, from the mean conductivity and the harmonic heat capacity
| T (K) | κ (W/(m K)) | C (MJ/(m³ K)) | Diffusivity (mm²/s) | Effusivity (W √s/(m² K)) |
| --- | --- | --- | --- | --- |
| 100 | 1.25 | 1.07 | 1.17 | 1160 |
| 300 | 0.528 | 1.43 | 0.370 | 870 |
| 600 | 0.389 | 1.48 | 0.263 | 760 |

The modes of S271 at 300 K, with medians weighted by the heat carried as particles
| Median frequency (THz) | Speed (km/s) | Lifetime (ps) | Mean free path (nm) |
| --- | --- | --- | --- |
| 0.6 | 1.46 | 7.1 | 13 |

Anharmonicity of S271
| T (K) | Width ÷ frequency, capped at 100%, mean by heat capacity | Heat capacity in overdamped modes | Anharmonic share of the rms force |
| --- | --- | --- | --- |
| 100 | 3.0% | 0.0% | 21% |
| 300 | 11.4% | 0.0% | 37% |
| 600 | 23.1% | 0.4% | 51% |

The potential's forces over r²SCAN+rVV10's (with parallel spins, and no U), in a shaken cell of S271
| Part | Ratio | Rms miss |
| --- | --- | --- |
| Harmonic | 1.02 | 4% |
| Anharmonic | 1.00 | 4% |

Limits and warnings
The bar is the mean's alone, and covers the mesh and the range of the third-order constants, and the potential's difference from DFT. It doesn't cover the harmonic supercell's size, four-phonon scattering, the shift of frequencies with temperature or defects, which may matter more.
The formula for the coherence counts beating within one layer, chain or molecular unit as flow, even where no force joins that unit to the next. So it can overstate the conductivity across weak bonds, and with it the mean, which the bar doesn't cover.
In S271 the modes' widths at 300 K average 11% of their frequencies, counting none as over 100%, and modes wider than their frequency hold 0.0% of the heat capacity. The theory takes the widths to be small, so the value is far rougher than its bar.
For these phonons DFT's structure of S271 was relaxed afresh in the learned potential, which changed it by −2.1% in volume and up to 0.41 Å in an atom's place. The phonons are those of the result, which can differ from the search's structure too.
With the force constants interpolated between the supercell's own wave vectors, S271 has imaginary modes down to 0.28i THz, which are left out of any sum that meets them. At q = (0, 1/2, 1/2) in the conventional cell's reciprocal axes, interpolation gives 0.27i THz, and a supercell that holds that wave vector gives 0.18 THz. So that mode is an artefact of the interpolation.
The potential has no spins, so magnetic order, its heat capacity and its coupling to the lattice are left out.
In S271 51% of the rms force at 600 K isn't harmonic, so its values at that temperature and above are rough.
For Li in S271 63% of the rms force isn't harmonic at 300 K, so that element's motion is rough from there.
No separate long-range electric term is added to the phonons, so the splitting of longitudinal from transverse optical modes is missing at Γ and rough near it.
The values are for a perfect crystal, and assume that the phase survives at each temperature.

Wall time and hardware
The test of anharmonicity, the third-order constants and phono3py's three runs, in the learned potential, for S271 (21 atoms in the cell): 604 s on one H100 and 20 CPU cores, both shared with up to five other calculations.
Three self-consistent points with forces in r²SCAN+rVV10 (VASP, without symmetry), for S271 (21 atoms in the cell): 53 min on 16 CPU cores.






Further known sources of error: the Lorentzian lines, which overstate the terms between branches.